# Phonons of Ca19Mg8H54 in DFT: Ca5Mg4H14S2

Calculated with VASP (r²SCAN+rVV10) and phonopy.

## The displacements

| Run | Atom | Displacement (Å) | Energy above the undisplaced cell (meV) | Restoring force over displacement (eV/Å²) | Electronic steps |
| --- | --- | --- | --- | --- | --- |
| 1 | H 1 | −0.0115 0.0115 0.0115 | 0.64 | 2.602 | 8 |
| 2 | H 1 | 0.0115 −0.0115 0.0115 | 0.88 | 4.558 | 8 |
| 3 | H 1 | 0.0115 0.0115 −0.0115 | 0.57 | 3.152 | 8 |
| 4 | H 25 | −0.0115 0.0115 0.0115 | 0.93 | 3.461 | 8 |
| 5 | H 25 | 0.0115 −0.0115 0.0115 | 0.66 | 3.760 | 8 |
| 6 | H 37 | −0.0115 0.0115 0.0115 | 0.66 | 3.161 | 8 |
| 7 | H 37 | 0.0115 −0.0115 0.0115 | 0.81 | 3.824 | 8 |
| 8 | H 49 | −0.0115 0.0115 0.0115 | 0.77 | 2.586 | 8 |
| 9 | Mg 55 | 0.0115 −0.0115 0.0115 | 1.49 | 7.286 | 8 |
| 10 | Ca 63 | −0.0115 0.0115 0.0115 | 1.22 | 7.243 | 8 |
| 11 | Ca 63 | 0.0115 −0.0115 0.0115 | 1.85 | 7.402 | 8 |
| 12 | Ca 75 | −0.0115 0.0115 0.0115 | 1.16 | 5.910 | 8 |
| 13 | Ca 81 | −0.0115 0.0115 0.0115 | 1.08 | 5.394 | 8 |
| 14 | H 1 | 0.0115 −0.0115 −0.0115 | 0.53 | 2.592 | 8 |
| 15 | H 1 | −0.0115 0.0115 −0.0115 | 1.07 | 4.540 | 8 |
| 16 | H 1 | −0.0115 −0.0115 0.0115 | 0.82 | 3.142 | 8 |
| 17 | H 25 | 0.0115 −0.0115 −0.0115 | 0.59 | 3.488 | 8 |
| 18 | H 25 | −0.0115 0.0115 −0.0115 | 0.98 | 3.760 | 8 |
| 19 | H 37 | 0.0115 −0.0115 −0.0115 | 0.74 | 3.165 | 8 |
| 20 | H 37 | −0.0115 0.0115 −0.0115 | 0.84 | 3.792 | 8 |
| 21 | H 49 | 0.0115 −0.0115 −0.0115 | 0.39 | 2.583 | 8 |
| 22 | Mg 55 | −0.0115 0.0115 −0.0115 | 1.57 | 7.339 | 8 |
| 23 | Ca 63 | 0.0115 −0.0115 −0.0115 | 1.82 | 7.277 | 8 |
| 24 | Ca 63 | −0.0115 0.0115 −0.0115 | 1.25 | 7.388 | 8 |
| 25 | Ca 75 | 0.0115 −0.0115 −0.0115 | 1.34 | 5.930 | 8 |
| 26 | Ca 81 | 0.0115 −0.0115 −0.0115 | 1.08 | 5.396 | 8 |

## The run that the report quotes

```
DAV:   2    -0.485014216551E+03   -0.19605E-01   -0.71150E-01   712   0.339E+00    0.277E+00
DAV:   3    -0.485001050327E+03    0.13166E-01   -0.31152E-02   688   0.777E-01    0.252E+00
DAV:   4    -0.484980980629E+03    0.20070E-01   -0.39594E-02   616   0.486E-01    0.677E-01
DAV:   5    -0.484980149995E+03    0.83063E-03   -0.10205E-02   696   0.255E-01    0.119E-01
DAV:   6    -0.484980224806E+03   -0.74811E-04   -0.24191E-04   688   0.762E-02    0.111E-01
DAV:   7    -0.484980224242E+03    0.56392E-06   -0.47316E-05   664   0.235E-02    0.546E-02
DAV:   8    -0.484980224037E+03    0.20480E-06   -0.99127E-06   528   0.146E-02
   1 F= -.48498022E+03 E0= -.48498022E+03  d E =-.840254E-36
```

```
  FREE ENERGIE OF THE ION-ELECTRON SYSTEM (eV)
  ---------------------------------------------------
  free  energy   TOTEN  =      -484.98022404 eV

  energy  without entropy=     -484.98022404  energy(sigma->0) =     -484.98022404
 POSITION                                       TOTAL-FORCE (eV/Angst)
 -----------------------------------------------------------------------------------
     -2.29861      4.00576      4.69517         0.010957      0.004669      0.002575
      3.75288      2.04574      1.35632         0.010620      0.001654     -0.006333
      8.35012      2.04573     -1.35632        -0.010918     -0.002753      0.001757
      2.29861      4.00576      7.40782        -0.009000      0.001462     -0.003020
      4.00576      7.40782      2.29861         0.003425     -0.003303     -0.009694
      2.04573     -1.35632      8.35012        -0.005531      0.002773     -0.011677
      2.04574      1.35632      3.75288        -0.002813     -0.001503      0.008234
      4.00576      4.69517     -2.29861         0.004747      0.000833      0.010949
      1.35632      3.75288      2.04574        -0.000133      0.008741     -0.003009
      4.69517     -2.29861      4.00576         0.001168      0.008738      0.003186
      7.40782      2.29861      4.00576        -0.017174     -0.008541     -0.014971
     -1.35632      8.35012      2.04573         0.002078     -0.009953     -0.002197
      8.35011      2.04573      1.35632        -0.012932      0.001334     -0.007319
      2.29862      4.00576      4.69518        -0.009609      0.003100      0.001189
     -2.29862      4.00577      7.40781         0.009200      0.003299     -0.002249
      3.75288      2.04573     -1.35632         0.010584     -0.002859      0.003984
      2.04573     -1.35632      3.75288        -0.003909      0.001976      0.010057
      4.00577      7.40781     -2.29862         0.005344     -0.002167      0.010214
      4.00576      4.69518      2.29862         0.006534     -0.003288     -0.011506
      2.04573      1.35632      8.35011        -0.003327     -0.002787     -0.009586
      4.69518      2.29862      4.00576        -0.003544     -0.005013     -0.001631
      1.35632      8.35011      2.04573        -0.002345     -0.010006     -0.002313
     -1.35632      3.75288      2.04573         0.002496      0.010240     -0.002971
      7.40781     -2.29862      4.00577        -0.001295      0.007286      0.003906
      6.05150      3.85385      1.24648        -0.003731      0.009183     -0.017660
     -0.00000      2.19765      4.80502         0.000527      0.014159      0.000424
     -0.00000      2.19765      7.29797        -0.000005      0.012937     -0.000385
      6.05150      3.85385     -1.24648        -0.000580     -0.015310      0.002415
      3.85385     -1.24648      6.05150        -0.015964      0.000040      0.000524
      2.19765      7.29797      0.00000         0.015240     -0.000675      0.001960
      2.19765      4.80502     -0.00000         0.016906     -0.001371      0.002024
      3.85385      1.24648      6.05150        -0.015162      0.000062     -0.000134
      4.80502     -0.00000      2.19765        -0.004310      0.007543      0.008669
      1.24648      6.05150      3.85385        -0.000698      0.000346     -0.014225
     -1.24648      6.05150      3.85385         0.000534      0.000908     -0.013366
      7.29797     -0.00000      2.19765        -0.014450      0.019042      0.009259
      6.05150      4.72426      3.97317        -0.002050      0.001042     -0.000678
      0.00000      1.32724      2.07833         0.000948     -0.001164     -0.002629
     -0.00001      1.32724     10.02467         0.000252     -0.001995      0.002182
      6.05150      4.72425     -3.97318         0.000362      0.001323     -0.002100
      4.72425     -3.97318      6.05150         0.001958     -0.002611     -0.000795
      1.32724     10.02467     -0.00001        -0.001417      0.004052      0.001368
      1.32724      2.07833      0.00000         0.001161     -0.002593      0.001364
      4.72426      3.97317      6.05150         0.001093      0.002791     -0.000686
      2.07833     -0.00000      1.32724        -0.001327      0.002319     -0.001206
      3.97317      6.05150      4.72426         0.002800     -0.000551     -0.000124
     -3.97318      6.05150      4.72425        -0.002323      0.000383      0.001173
     10.02467     -0.00001      1.32724         0.003427     -0.000153     -0.001521
      1.37985      0.00000      6.05150         0.015505     -0.000964      0.000363
      4.67165      6.05150     -0.00000        -0.015553     -0.002001      0.001369
      6.05150      0.00000      4.67165        -0.002723     -0.007284     -0.006805
      0.00000      6.05150      1.37985         0.000234     -0.000238      0.018464
      6.05150      1.37985     -0.00000        -0.005639      0.018740     -0.011250
     -0.00000      4.67165      6.05150        -0.000650     -0.015820     -0.001481
     -4.15073      4.15073      4.15073         0.002365     -0.011364     -0.003107
      1.90076      1.90076      1.90076        -0.004570      0.001293      0.005171
      4.15073     -4.15073      4.15073        -0.002263      0.004235     -0.002289
      4.15073      4.15073     -4.15073        -0.004723     -0.001901      0.002406
     -1.90076      1.90076      1.90076        -0.007072      0.002577      0.003448
      4.15073      4.15073      4.15073        -0.006073     -0.000767      0.006878
      1.90076     -1.90076      1.90076         0.003110     -0.003834      0.002093
      1.90076      1.90076     -1.90076         0.001450      0.004205     -0.004459
      6.03994      1.87250      2.25576         0.074455     -0.059939      0.095740
      0.00001      4.19055      3.78419        -0.000824     -0.026340      0.000141
      6.05150     -1.86094      2.26730         0.002458     -0.014572      0.002242
      0.00000      7.91244      3.78419         0.000469      0.025849     -0.002948
      7.91244      3.78419      0.00000         0.037036      0.003642     -0.005081
     -1.86094      2.26730      6.05150        -0.027903      0.000739     -0.001789
      4.19055      3.78419      0.00001        -0.039100      0.015147     -0.019260
      1.86095      2.26731      6.05149         0.026432      0.001077      0.000624
      3.78419      0.00001      4.19055         0.009105     -0.000236     -0.026133
      2.26731      6.05149      1.86095        -0.002517      0.002232      0.024260
      3.78419     -0.00000      7.91244         0.000597     -0.000189      0.024872
      2.26730      6.05150     -1.86094        -0.018856      0.013362     -0.039864
      4.01104      0.00000     -0.00000        -0.011323     -0.010471     -0.004745
      8.09195     -0.00000      0.00000         0.007006      0.000871      0.009180
      0.00000     -0.00000      8.09195         0.001546      0.006979      0.008868
     -0.00000      0.00000      4.01104        -0.001235      0.001333     -0.009581
      0.00000      4.01104     -0.00000        -0.000841     -0.004562     -0.002718
     -0.00000      8.09195      0.00000         0.003300      0.004714     -0.009027
      0.00000      0.00000      0.00000        -0.001016     -0.000153      0.000997
 -----------------------------------------------------------------------------------
    total drift:                                0.000157      0.000038      0.000021
```

## Frequencies at the wave vectors that the supercell holds, in THz

Further known sources of error: the phonons' missing dipole–dipole term.
